# Phonons of As in DFT: Li2Cr2AsBr5

Calculated with VASP (r²SCAN+rVV10) and phonopy.

## The displacements

| Run | Atom | Displacement (Å) | Energy above the undisplaced cell (meV) | Restoring force over displacement (eV/Å²) | Electronic steps |
| --- | --- | --- | --- | --- | --- |
| 1 | As 1 | 0.0112 0.0151 0.0070 | 1.37 | 7.504 | 14 |
| 2 | As 1 | −0.0112 −0.0151 −0.0070 | 1.54 | 7.304 | 13 |

## The run that the report quotes

```
DAV:   8    -0.543613814162E+03   -0.19310E-03   -0.27105E-03 10424   0.704E-01    0.100E-02
DAV:   9    -0.543613938255E+03   -0.12409E-03   -0.12733E-03 10624   0.222E-01    0.995E-03
DAV:  10    -0.543613957865E+03   -0.19610E-04   -0.23260E-04  8904   0.194E-01    0.589E-03
DAV:  11    -0.543613966949E+03   -0.90837E-05   -0.38136E-05  8488   0.150E-01    0.210E-03
DAV:  12    -0.543613985337E+03   -0.18388E-04   -0.19239E-04  8864   0.106E-01    0.519E-03
DAV:  13    -0.543613985838E+03   -0.50089E-06   -0.14709E-05  7768   0.368E-02    0.370E-03
DAV:  14    -0.543613985327E+03    0.51082E-06   -0.70163E-07  5024   0.174E-02
   1 F= -.54361399E+03 E0= -.54359253E+03  d E =-.429074E-01
```

```
  FREE ENERGIE OF THE ION-ELECTRON SYSTEM (eV)
  ---------------------------------------------------
  free  energy   TOTEN  =      -543.61398533 eV

  energy  without entropy=     -543.57107794  energy(sigma->0) =     -543.59253163
 POSITION                                       TOTAL-FORCE (eV/Angst)
 -----------------------------------------------------------------------------------
      3.78242     10.90170      1.13164        -0.082279     -0.113242     -0.052623
     11.31373     13.06397     -2.39318        -0.007057      0.001128     -0.006653
      7.54249      0.00000     -2.39318        -0.001954      0.002574      0.000476
      5.65687      3.26600     -2.39318        -0.000228     -0.002116      0.002039
      3.77124      6.53199     -2.39318         0.002219      0.009673      0.002173
     -0.00000      6.53199     -2.39318         0.007444      0.010134      0.001223
     -1.88562      9.79798     -2.39318         0.002905      0.002692      0.002169
      9.42811      3.26600     -2.39318         0.002490      0.000079      0.002595
      7.54249      6.53199     -2.39318         0.000738      0.006778      0.006286
      5.65687      9.79798     -2.39318         0.000165     -0.002270      0.000830
      1.88562      9.79798     -2.39318         0.002136      0.000659      0.002183
      3.77124      4.35466      1.12469         0.003057      0.000302      0.000394
     11.31373      6.53199     -2.39318         0.006773      0.010856     -0.000968
      9.42811      9.79798     -2.39318         0.009334      0.000578      0.004296
      7.54249     13.06397     -2.39318         0.005344      0.004328      0.002040
      3.77124     13.06397     -2.39318        -0.001030      0.002468      0.000193
      5.65687      7.62065      1.12469        -0.005526      0.000806     -0.004509
      9.42811      7.62065      1.12469         0.007022      0.004178     -0.004689
      1.88562      3.26600     -2.39318         0.006606      0.000789      0.003496
      0.00000      2.17733     -1.12469         0.026549      0.007147      0.022972
      7.54249      4.35466     -4.64256         0.010956      0.058342      0.050520
      5.65687      7.62065     -4.64256         0.001104     -0.001395     -0.001152
      7.54249      2.17733     -1.12469        -0.001579     -0.002672     -0.001083
      5.65687      5.44332     -1.12469        -0.000637      0.001616      0.001012
      1.88562      5.44332     -1.12469        -0.002096     -0.002601     -0.001814
     -0.00000      8.70931     -1.12469        -0.002165     -0.002642     -0.001008
      7.54249     10.88664     -4.64256        -0.000590     -0.001430     -0.000677
      9.42811      5.44332     -1.12469        -0.001704     -0.000232     -0.001729
      7.54249      8.70931     -1.12469        -0.002692     -0.005517     -0.001865
      3.77124      8.70931     -1.12469        -0.000339     -0.002805     -0.001542
      1.88562     11.97531     -1.12469        -0.001890     -0.000781     -0.002036
     13.19935      5.44332     -1.12469        -0.001870     -0.002247      0.000179
     11.31373      8.70931     -1.12469         0.027101      0.022981     -0.016168
      9.42811     11.97531     -1.12469        -0.001642     -0.002850     -0.002144
      5.65687     11.97531     -1.12469        -0.002433     -0.001541     -0.000594
      3.77124     15.24130     -1.12469        -0.001749     -0.002151      0.000276
      1.88562      7.62065     -4.64256        -0.001670     -0.001103     -0.000617
      3.77124      2.17733     -1.12469        -0.000815     -0.000513     -0.003480
 -----------------------------------------------------------------------------------
    total drift:                                0.000138     -0.000136      0.001562
```

## Frequencies at the wave vectors that the supercell holds, in THz

(−0.158, 0.105, 0.211): 1.75 2.37 2.97 6.16 6.43 7.24

(−0.368, −0.421, 0.158): 2.55 2.87 4.09 5.94 6.28 7.18

(−0.211, 0.474, −0.053): 2.71 3.28 3.40 5.47 6.11 6.38

Further known sources of error: the electrons' incomplete convergence; the form of the fit or interpolation.
